# A shear to the peak of the stress for S2: GdMnSbO5

Its self-consistent runs, the preliminary ones and those for corrections included. Energies and band edges depend on the cutoff and k-points, and different programs and functionals share no zero. A gap that is reported also takes in k-points off these meshes
| Program | Functional | Cutoff (eV) | Cell | Å³/atom | k-points | Energy (eV) | Band edges on its mesh (eV) | Pressure (GPa) | Largest force (eV/Å) |
| --- | --- | --- | --- | --- | --- | --- | --- | --- | --- |
| Our DFT code | r2scan+rvv10 (spin) | 500 | Gd4Mn4Sb4O20 | 12.129 | 14 | −90367.83399 | 12.3191 13.6322 | −0.520 | 0.0596 |
| Our DFT code | r2scan+rvv10 (spin) | 500 | Gd4Mn4Sb4O20 | 12.091 | 14 | −90367.83750 | 12.4006 13.7050 | −0.003 | 0.0035 |
| Our DFT code | r2scan+rvv10 (spin) | 500 | Gd4Mn4Sb4O20 | 12.091 | 38 | −90367.83763 | 12.4024 13.7050 | −0.003 | 0.0035 |
| Our DFT code | r2scan+rvv10 (spin) | 500 | Gd4Mn4Sb4O20 | 12.091 | 26 | −90367.82431 | 12.4015 13.7049 | 0.015 | 0.0005 |
| Our DFT code | r2scan+rvv10 (spin) | 500 | Gd4Mn4Sb4O20 | 12.212 | 26 | −90367.79044 | 12.1852 13.4715 | −1.598 | 0.0005 |
| Our DFT code | r2scan+rvv10 (spin) | 500 | Gd4Mn4Sb4O20 | 12.212 | 26 | −90367.79491 | 12.1794 13.4935 | −1.520 | 0.0010 |
| Our DFT code | r2scan+rvv10 (spin) | 500 | Gd4Mn4Sb4O20 | 12.212 | 26 | −90367.79244 | 12.1890 13.4833 | −1.642 | 0.0005 |
| Our DFT code | r2scan+rvv10 (spin) | 500 | Gd4Mn4Sb4O20 | 12.092 | 26 | −90367.82431 | 12.3996 13.7025 | −0.003 | 0.0023 |
| Our DFT code | r2scan+rvv10 (spin) | 500 | Gd4Mn4Sb4O20 | 12.092 | 26 | −90367.82431 | 12.4000 13.7030 | 0.001 | 0.0016 |
| Our DFT code | r2scan+rvv10 (spin) | 500 | Gd4Mn4Sb4O20 | 12.094 | 26 | −90367.62893 | 12.4248 13.6907 | 0.208 | 0.0018 |
| Our DFT code | r2scan+rvv10 (spin) | 500 | Gd4Mn4Sb4O20 | 12.108 | 26 | −90367.62945 | 12.4012 13.6658 | 0.023 | 0.0020 |
| Our DFT code | r2scan+rvv10 (spin) | 500 | Gd4Mn4Sb4O20 | 12.109 | 26 | −90367.62948 | 12.3988 13.6627 | −0.001 | 0.0022 |
| Our DFT code | r2scan+rvv10 (spin) | 500 | Gd4Mn4Sb4O20 | 12.132 | 26 | −90367.06936 | 12.4478 13.6015 | 0.746 | 0.0027 |
| Our DFT code | r2scan+rvv10 (spin) | 500 | Gd4Mn4Sb4O20 | 12.183 | 26 | −90367.07819 | 12.3638 13.5086 | 0.086 | 0.0114 |
| Our DFT code | r2scan+rvv10 (spin) | 500 | Gd4Mn4Sb4O20 | 12.190 | 26 | −90367.07841 | 12.3517 13.4972 | 0.023 | 0.0098 |
| Our DFT code | r2scan+rvv10 (spin) | 500 | Gd4Mn4Sb4O20 | 12.271 | 26 | −90366.36924 | 12.2033 13.3279 | 0.142 | 0.0052 |
| Our DFT code | r2scan+rvv10 (spin) | 500 | Gd4Mn4Sb4O20 | 12.285 | 26 | −90366.36910 | 12.1769 13.3038 | −0.041 | 0.0041 |
| Our DFT code | r2scan+rvv10 (spin) | 500 | Gd4Mn4Sb4O20 | 12.380 | 26 | −90365.44473 | 11.9754 13.0887 | −0.571 | 0.0087 |
| Our DFT code | r2scan+rvv10 (spin) | 500 | Gd4Mn4Sb4O20 | 12.324 | 26 | −90365.44002 | 12.0674 13.1854 | 0.185 | 0.0099 |
| Our DFT code | r2scan+rvv10 (spin) | 500 | Gd4Mn4Sb4O20 | 12.338 | 26 | −90365.44442 | 12.0469 13.1601 | −0.004 | 0.0067 |
| Our DFT code | r2scan+rvv10 (spin) | 500 | Gd4Mn4Sb4O20 | 12.391 | 26 | −90364.24580 | 11.9343 12.9929 | 0.123 | 0.0057 |
| Our DFT code | r2scan+rvv10 (spin) | 500 | Gd4Mn4Sb4O20 | 12.401 | 26 | −90364.25353 | 11.9174 12.9747 | 0.022 | 0.0101 |
| Our DFT code | r2scan+rvv10 (spin) | 500 | Gd4Mn4Sb4O20 | 12.464 | 26 | −90365.85687 | 11.3716 13.0248 | 0.594 | 0.0117 |
| Our DFT code | r2scan+rvv10 (spin) | 500 | Gd4Mn4Sb4O20 | 12.512 | 26 | −90366.22295 | 11.2980 12.9607 | −0.109 | 0.0077 |
| Our DFT code | r2scan+rvv10 (spin) | 500 | Gd4Mn4Sb4O20 | 12.497 | 26 | −90366.25980 | 11.3242 12.9889 | 0.006 | 0.0097 |
| Our DFT code | r2scan+rvv10 (spin) | 500 | Gd4Mn4Sb4O20 | 12.498 | 26 | −90366.26017 | 11.3211 12.9872 | 0.004 | 0.0097 |
| Our DFT code | r2scan+rvv10 (spin) | 500 | Gd4Mn4Sb4O20 | 12.498 | 26 | −90366.26021 | 11.3207 12.9864 | −0.003 | 0.0089 |
| Our DFT code | r2scan+rvv10 (spin) | 500 | Gd4Mn4Sb4O20 | 12.498 | 26 | −90366.26019 | 11.3208 12.9867 | −0.000 | 0.0093 |
| Our DFT code | r2scan+rvv10 (spin) | 500 | Gd4Mn4Sb4O20 | 12.369 | 26 | −90364.88266 | 11.9802 13.0693 | −0.034 | 0.0099 |
| Our DFT code | r2scan+rvv10 (spin) | 500 | Gd4Mn4Sb4O20 | 12.432 | 26 | −90363.56500 | 11.8742 12.8662 | 0.346 | 0.0090 |
| Our DFT code | r2scan+rvv10 (spin) | 500 | Gd4Mn4Sb4O20 | 12.432 | 46 | −90363.56506 | 11.8742 12.8663 | 0.346 | 0.0090 |
| Our DFT code | r2scan+rvv10 (spin) | 500 | Gd4Mn4Sb4O20 | 12.461 | 46 | −90363.61138 | 11.8469 12.8038 | 0.261 | 0.0053 |
| Our DFT code | r2scan+rvv10 (spin) | 500 | Gd4Mn4Sb4O20 | 12.512 | 46 | −90363.66821 | 11.7807 12.7076 | 0.072 | 0.0084 |
| Our DFT code | r2scan+rvv10 (spin) | 500 | Gd4Mn4Sb4O20 | 12.514 | 46 | −90363.66448 | 11.7804 12.7051 | 0.021 | 0.0092 |
| Our DFT code | r2scan+rvv10 (spin) | 500 | Gd4Mn4Sb4O20 | 12.385 | 26 | −90364.57637 | 11.9498 13.0224 | −0.010 | 0.0033 |
| Our DFT code | r2scan+rvv10 (spin) | 500 | Gd4Mn4Sb4O20 | 12.458 | 26 | −90363.95777 | 11.8471 12.8366 | −0.111 | 0.0086 |
| Our DFT code | r2scan+rvv10 (spin) | 500 | Gd4Mn4Sb4O20 | 12.458 | 46 | −90363.95778 | 11.8471 12.8366 | −0.111 | 0.0087 |
| Our DFT code | r2scan+rvv10 (spin) | 500 | Gd4Mn4Sb4O20 | 12.449 | 46 | −90363.95502 | 11.8626 12.8517 | 0.014 | 0.0120 |
